# Phonons of S4 in DFT: Y2V4Cu3O16

Calculated with VASP (r²SCAN+rVV10) and phonopy.

## The displacements

| Run | Atom | Displacement (Å) | Energy above the undisplaced cell (meV) | Restoring force over displacement (eV/Å²) | Electronic steps |
| --- | --- | --- | --- | --- | --- |
| 1 | O 1 | 0.0157 −0.0124 0.0001 | 5.70 | 28.779 | 25 |
| 2 | O 1 | 0.0158 0.0123 −0.0000 | 1.36 | 6.764 | 25 |
| 3 | O 1 | −0.0034 −0.0050 0.0191 | 1.23 | 6.465 | 25 |
| 4 | O 4 | 0.0157 −0.0124 0.0001 | 3.08 | 14.880 | 26 |
| 5 | O 4 | 0.0158 0.0123 −0.0000 | 4.17 | 20.197 | 26 |
| 6 | O 4 | −0.0034 −0.0050 0.0191 | 3.20 | 16.147 | 25 |
| 7 | O 7 | 0.0157 −0.0124 0.0001 | 1.96 | 10.212 | 25 |
| 8 | O 7 | 0.0158 0.0123 −0.0000 | 2.23 | 10.975 | 25 |
| 9 | O 7 | −0.0034 −0.0050 0.0191 | 4.42 | 22.709 | 26 |
| 10 | O 10 | 0.0157 −0.0124 0.0001 | 1.78 | 9.238 | 25 |
| 11 | O 10 | 0.0158 0.0123 −0.0000 | 4.22 | 21.397 | 25 |
| 12 | O 10 | −0.0034 −0.0050 0.0191 | 2.03 | 9.155 | 26 |
| 13 | O 13 | 0.0157 −0.0124 0.0001 | 1.65 | 10.331 | 26 |
| 14 | O 13 | 0.0158 0.0123 −0.0000 | 1.49 | 8.235 | 26 |
| 15 | O 13 | −0.0034 −0.0050 0.0191 | 5.50 | 26.763 | 26 |
| 16 | O 16 | 0.0157 −0.0124 0.0001 | 2.10 | 11.935 | 26 |
| 17 | O 16 | 0.0158 0.0123 −0.0000 | 3.70 | 19.550 | 26 |
| 18 | O 16 | −0.0034 −0.0050 0.0191 | 3.26 | 15.803 | 26 |
| 19 | O 19 | 0.0157 −0.0124 0.0001 | 6.01 | 29.208 | 26 |
| 20 | O 19 | 0.0158 0.0123 −0.0000 | 1.31 | 6.213 | 26 |
| 21 | O 19 | −0.0034 −0.0050 0.0191 | 1.59 | 8.110 | 26 |
| 22 | O 22 | 0.0157 −0.0124 0.0001 | 0.89 | 5.747 | 25 |
| 23 | O 22 | 0.0158 0.0123 −0.0000 | 3.97 | 19.961 | 25 |
| 24 | O 22 | −0.0034 −0.0050 0.0191 | 3.31 | 18.182 | 25 |
| 25 | O 25 | 0.0157 −0.0124 0.0001 | 1.92 | 10.043 | 25 |
| 26 | O 25 | 0.0158 0.0123 −0.0000 | 2.04 | 10.585 | 25 |
| 27 | O 25 | −0.0034 −0.0050 0.0191 | 4.33 | 21.180 | 26 |
| 28 | O 28 | 0.0157 −0.0124 0.0001 | 2.11 | 10.210 | 26 |
| 29 | O 28 | 0.0158 0.0123 −0.0000 | 4.37 | 21.732 | 25 |
| 30 | O 28 | −0.0034 −0.0050 0.0191 | 1.60 | 8.767 | 25 |
| 31 | O 31 | 0.0157 −0.0124 0.0001 | 1.71 | 9.607 | 26 |
| 32 | O 31 | 0.0158 0.0123 −0.0000 | 2.22 | 10.254 | 25 |
| 33 | O 31 | −0.0034 −0.0050 0.0191 | 4.30 | 22.920 | 25 |
| 34 | O 34 | 0.0157 −0.0124 0.0001 | 1.27 | 4.376 | 26 |
| 35 | O 34 | 0.0158 0.0123 −0.0000 | 3.53 | 18.171 | 26 |
| 36 | O 34 | −0.0034 −0.0050 0.0191 | 2.74 | 12.785 | 26 |
| 37 | O 37 | 0.0157 −0.0124 0.0001 | 2.10 | 10.156 | 26 |
| 38 | O 37 | 0.0158 0.0123 −0.0000 | 4.40 | 22.237 | 25 |
| 39 | O 37 | −0.0034 −0.0050 0.0191 | 3.65 | 18.301 | 25 |
| 40 | O 40 | 0.0157 −0.0124 0.0001 | 1.85 | 10.145 | 25 |
| 41 | O 40 | 0.0158 0.0123 −0.0000 | 4.28 | 21.133 | 26 |
| 42 | O 40 | −0.0034 −0.0050 0.0191 | 3.49 | 17.575 | 25 |
| 43 | O 43 | 0.0157 −0.0124 0.0001 | 5.70 | 28.192 | 25 |
| 44 | O 43 | 0.0158 0.0123 −0.0000 | 1.79 | 7.282 | 25 |
| 45 | O 43 | −0.0034 −0.0050 0.0191 | 1.23 | 6.678 | 25 |
| 46 | O 46 | 0.0157 −0.0124 0.0001 | 5.78 | 29.100 | 25 |
| 47 | O 46 | 0.0158 0.0123 −0.0000 | 1.25 | 6.042 | 25 |
| 48 | O 46 | −0.0034 −0.0050 0.0191 | 2.65 | 12.896 | 26 |
| 49 | V 49 | 0.0157 −0.0124 0.0001 | 9.33 | 46.845 | 26 |
| 50 | V 49 | 0.0158 0.0123 −0.0000 | 7.92 | 40.349 | 25 |
| 51 | V 49 | −0.0034 −0.0050 0.0191 | 9.04 | 44.669 | 25 |
| 52 | V 52 | 0.0157 −0.0124 0.0001 | 8.42 | 40.027 | 25 |
| 53 | V 52 | 0.0158 0.0123 −0.0000 | 8.60 | 43.673 | 26 |
| 54 | V 52 | −0.0034 −0.0050 0.0191 | 9.15 | 45.257 | 25 |
| 55 | V 55 | 0.0157 −0.0124 0.0001 | 8.20 | 39.682 | 25 |
| 56 | V 55 | 0.0158 0.0123 −0.0000 | 9.39 | 45.634 | 25 |
| 57 | V 55 | −0.0034 −0.0050 0.0191 | 9.74 | 48.676 | 25 |
| 58 | V 58 | 0.0157 −0.0124 0.0001 | 9.27 | 45.683 | 25 |
| 59 | V 58 | 0.0158 0.0123 −0.0000 | 8.86 | 46.046 | 25 |
| 60 | V 58 | −0.0034 −0.0050 0.0191 | 9.03 | 45.960 | 25 |
| 61 | Cu 61 | 0.0157 −0.0124 0.0001 | 1.26 | 5.932 | 25 |
| 62 | Cu 61 | 0.0158 0.0123 −0.0000 | 1.82 | 8.746 | 26 |
| 63 | Cu 61 | −0.0034 −0.0050 0.0191 | 3.81 | 17.923 | 25 |
| 64 | Cu 64 | 0.0157 −0.0124 0.0001 | 2.42 | 11.914 | 26 |
| 65 | Cu 64 | 0.0158 0.0123 −0.0000 | 3.26 | 16.377 | 26 |
| 66 | Cu 64 | −0.0034 −0.0050 0.0191 | 3.54 | 17.343 | 25 |
| 67 | Cu 67 | 0.0157 −0.0124 0.0001 | 2.27 | 11.845 | 25 |
| 68 | Cu 67 | 0.0158 0.0123 −0.0000 | 1.18 | 5.495 | 26 |
| 69 | Cu 67 | −0.0034 −0.0050 0.0191 | 1.47 | 6.971 | 25 |
| 70 | Y 70 | 0.0157 −0.0124 0.0001 | 2.92 | 14.438 | 25 |
| 71 | Y 70 | 0.0158 0.0123 −0.0000 | 2.21 | 11.176 | 26 |
| 72 | Y 70 | −0.0034 −0.0050 0.0191 | 2.35 | 12.067 | 26 |
| 73 | Y 73 | 0.0157 −0.0124 0.0001 | 2.59 | 12.995 | 26 |
| 74 | Y 73 | 0.0158 0.0123 −0.0000 | 2.53 | 12.248 | 26 |
| 75 | Y 73 | −0.0034 −0.0050 0.0191 | 2.27 | 11.210 | 25 |
| 76 | O 1 | −0.0157 0.0124 −0.0001 | 5.42 | 26.868 | 26 |
| 77 | O 1 | −0.0158 −0.0123 0.0000 | 1.37 | 6.869 | 26 |
| 78 | O 1 | 0.0034 0.0050 −0.0191 | 1.40 | 6.688 | 25 |
| 79 | O 4 | −0.0157 0.0124 −0.0001 | 2.75 | 14.258 | 25 |
| 80 | O 4 | −0.0158 −0.0123 0.0000 | 3.78 | 19.561 | 25 |
| 81 | O 4 | 0.0034 0.0050 −0.0191 | 3.23 | 16.021 | 25 |
| 82 | O 7 | −0.0157 0.0124 −0.0001 | 2.12 | 10.219 | 26 |
| 83 | O 7 | −0.0158 −0.0123 0.0000 | 2.10 | 10.636 | 25 |
| 84 | O 7 | 0.0034 0.0050 −0.0191 | 4.35 | 21.147 | 25 |
| 85 | O 10 | −0.0157 0.0124 −0.0001 | 1.95 | 9.426 | 26 |
| 86 | O 10 | −0.0158 −0.0123 0.0000 | 4.13 | 20.400 | 25 |
| 87 | O 10 | 0.0034 0.0050 −0.0191 | 1.66 | 9.335 | 25 |
| 88 | O 13 | −0.0157 0.0124 −0.0001 | 2.46 | 10.211 | 25 |
| 89 | O 13 | −0.0158 −0.0123 0.0000 | 1.84 | 8.400 | 26 |
| 90 | O 13 | 0.0034 0.0050 −0.0191 | 4.84 | 24.995 | 26 |
| 91 | O 16 | −0.0157 0.0124 −0.0001 | 2.65 | 11.829 | 25 |
| 92 | O 16 | −0.0158 −0.0123 0.0000 | 4.24 | 20.168 | 26 |
| 93 | O 16 | 0.0034 0.0050 −0.0191 | 3.04 | 15.686 | 25 |
| 94 | O 19 | −0.0157 0.0124 −0.0001 | 6.16 | 31.698 | 25 |
| 95 | O 19 | −0.0158 −0.0123 0.0000 | 1.13 | 6.025 | 25 |
| 96 | O 19 | 0.0034 0.0050 −0.0191 | 1.64 | 7.987 | 25 |
| 97 | O 22 | −0.0157 0.0124 −0.0001 | 1.39 | 5.663 | 26 |
| 98 | O 22 | −0.0158 −0.0123 0.0000 | 4.23 | 21.047 | 26 |
| 99 | O 22 | 0.0034 0.0050 −0.0191 | 3.81 | 17.464 | 25 |
| 100 | O 25 | −0.0157 0.0124 −0.0001 | 2.09 | 10.064 | 25 |
| 101 | O 25 | −0.0158 −0.0123 0.0000 | 2.27 | 10.961 | 26 |
| 102 | O 25 | 0.0034 0.0050 −0.0191 | 4.46 | 22.773 | 25 |
| 103 | O 28 | −0.0157 0.0124 −0.0001 | 1.94 | 10.000 | 25 |
| 104 | O 28 | −0.0158 −0.0123 0.0000 | 4.53 | 22.749 | 25 |
| 105 | O 28 | 0.0034 0.0050 −0.0191 | 1.86 | 8.530 | 26 |
| 106 | O 31 | −0.0157 0.0124 −0.0001 | 2.15 | 9.729 | 26 |
| 107 | O 31 | −0.0158 −0.0123 0.0000 | 1.92 | 10.473 | 26 |
| 108 | O 31 | 0.0034 0.0050 −0.0191 | 5.18 | 24.512 | 26 |
| 109 | O 34 | −0.0157 0.0124 −0.0001 | 0.50 | 4.461 | 26 |
| 110 | O 34 | −0.0158 −0.0123 0.0000 | 3.70 | 17.977 | 25 |
| 111 | O 34 | 0.0034 0.0050 −0.0191 | 2.46 | 13.218 | 26 |
| 112 | O 37 | −0.0157 0.0124 −0.0001 | 1.92 | 9.934 | 26 |
| 113 | O 37 | −0.0158 −0.0123 0.0000 | 4.26 | 21.026 | 25 |
| 114 | O 37 | 0.0034 0.0050 −0.0191 | 3.83 | 19.087 | 25 |
| 115 | O 40 | −0.0157 0.0124 −0.0001 | 2.26 | 10.402 | 25 |
| 116 | O 40 | −0.0158 −0.0123 0.0000 | 4.43 | 22.400 | 25 |
| 117 | O 40 | 0.0034 0.0050 −0.0191 | 3.42 | 16.999 | 25 |
| 118 | O 43 | −0.0157 0.0124 −0.0001 | 6.18 | 31.265 | 26 |
| 119 | O 43 | −0.0158 −0.0123 0.0000 | 1.10 | 7.156 | 25 |
| 120 | O 43 | 0.0034 0.0050 −0.0191 | 1.40 | 6.437 | 25 |
| 121 | O 46 | −0.0157 0.0124 −0.0001 | 5.41 | 26.920 | 25 |
| 122 | O 46 | −0.0158 −0.0123 0.0000 | 1.17 | 6.086 | 26 |
| 123 | O 46 | 0.0034 0.0050 −0.0191 | 2.64 | 13.558 | 25 |
| 124 | V 49 | −0.0157 0.0124 −0.0001 | 8.64 | 43.087 | 25 |
| 125 | V 49 | −0.0158 −0.0123 0.0000 | 8.18 | 40.131 | 25 |
| 126 | V 49 | 0.0034 0.0050 −0.0191 | 8.57 | 43.448 | 25 |
| 127 | V 52 | −0.0157 0.0124 −0.0001 | 8.21 | 43.174 | 25 |
| 128 | V 52 | −0.0158 −0.0123 0.0000 | 8.83 | 43.514 | 25 |
| 129 | V 52 | 0.0034 0.0050 −0.0191 | 9.18 | 46.453 | 26 |
| 130 | V 55 | −0.0157 0.0124 −0.0001 | 8.30 | 42.846 | 25 |
| 131 | V 55 | −0.0158 −0.0123 0.0000 | 8.86 | 45.643 | 26 |
| 132 | V 55 | 0.0034 0.0050 −0.0191 | 9.94 | 49.784 | 25 |
| 133 | V 58 | −0.0157 0.0124 −0.0001 | 8.29 | 42.162 | 26 |
| 134 | V 58 | −0.0158 −0.0123 0.0000 | 9.52 | 45.906 | 25 |
| 135 | V 58 | 0.0034 0.0050 −0.0191 | 9.09 | 44.697 | 25 |
| 136 | Cu 61 | −0.0157 0.0124 −0.0001 | 1.07 | 5.692 | 25 |
| 137 | Cu 61 | −0.0158 −0.0123 0.0000 | 1.59 | 8.300 | 25 |
| 138 | Cu 61 | 0.0034 0.0050 −0.0191 | 3.44 | 18.272 | 25 |
| 139 | Cu 64 | −0.0157 0.0124 −0.0001 | 2.38 | 12.037 | 26 |
| 140 | Cu 64 | −0.0158 −0.0123 0.0000 | 3.28 | 16.302 | 25 |
| 141 | Cu 64 | 0.0034 0.0050 −0.0191 | 3.46 | 17.475 | 25 |
| 142 | Cu 67 | −0.0157 0.0124 −0.0001 | 2.51 | 12.091 | 26 |
| 143 | Cu 67 | −0.0158 −0.0123 0.0000 | 0.97 | 5.206 | 25 |
| 144 | Cu 67 | 0.0034 0.0050 −0.0191 | 1.26 | 6.632 | 25 |
| 145 | Y 70 | −0.0157 0.0124 −0.0001 | 2.88 | 14.476 | 26 |
| 146 | Y 70 | −0.0158 −0.0123 0.0000 | 2.27 | 11.185 | 25 |
| 147 | Y 70 | 0.0034 0.0050 −0.0191 | 2.48 | 12.028 | 26 |
| 148 | Y 73 | −0.0157 0.0124 −0.0001 | 2.62 | 13.018 | 26 |
| 149 | Y 73 | −0.0158 −0.0123 0.0000 | 2.38 | 12.221 | 25 |
| 150 | Y 73 | 0.0034 0.0050 −0.0191 | 2.24 | 11.289 | 25 |

## The run that the report quotes

```
DAV:  19    -0.868247837098E+03    0.13815E-02   -0.41743E-03 23088   0.395E-01    0.349E-01
DAV:  20    -0.868247997593E+03   -0.16049E-03   -0.22581E-03 23080   0.199E-01    0.227E-01
DAV:  21    -0.868247971546E+03    0.26047E-04   -0.25466E-04 22048   0.137E-01    0.132E-01
DAV:  22    -0.868247948222E+03    0.23324E-04   -0.13806E-04 22392   0.641E-02    0.791E-02
DAV:  23    -0.868247930190E+03    0.18032E-04   -0.89902E-05 20640   0.444E-02    0.539E-02
DAV:  24    -0.868247922189E+03    0.80004E-05   -0.10263E-05 12736   0.253E-02    0.364E-02
DAV:  25    -0.868247921808E+03    0.38171E-06   -0.19881E-05 15568   0.228E-02
   1 F= -.86824792E+03 E0= -.86824792E+03  d E =-.710701E-21  mag=     9.0000
```

```
  FREE ENERGIE OF THE ION-ELECTRON SYSTEM (eV)
  ---------------------------------------------------
  free  energy   TOTEN  =      -868.24792181 eV

  energy  without entropy=     -868.24792181  energy(sigma->0) =     -868.24792181
 POSITION                                       TOTAL-FORCE (eV/Angst)
 -----------------------------------------------------------------------------------
      5.52841     -5.53743      6.67118         0.002902     -0.004012      0.012253
      3.03938      0.46835      6.64775         0.001998      0.000134      0.006121
      8.16092      0.47364      6.65456        -0.000924      0.002222      0.004888
      3.89758     -2.11863      7.49702        -0.010954     -0.002828      0.001445
      9.01913     -2.11335      7.50383        -0.007680      0.000800      0.000259
      6.53009      3.89244      7.48040        -0.019308     -0.009871      0.012867
      0.17768     -0.80307      5.35667        -0.003440     -0.008491      0.025463
      5.29923     -0.79779      5.36348        -0.001349     -0.002237      0.004157
     10.42078     -0.79250      5.37029        -0.005279     -0.006658      0.011991
      5.82607     -3.56490      4.69658         0.002775      0.022159      0.017157
     10.94762     -3.55961      4.70338         0.011074      0.000255     -0.004119
      8.45858      2.44618      4.67996         0.007725     -0.004441     -0.005517
      7.61790     -5.02659      0.75339         0.180787     -0.123600     -0.480280
      5.12886      0.97920      0.72996         0.018201     -0.012324     -0.013979
     10.25041      0.98448      0.73676         0.019171     -0.010967     -0.013413
      2.58010      0.50854      0.38044         0.007379      0.002604     -0.002283
      7.70165      0.51382      0.38725         0.013955     -0.011853      0.000689
     12.82320      0.51911      0.39406         0.036365      0.018875     -0.015387
      8.40062     -4.19077      5.91307         0.003092     -0.004421      0.007638
      5.91158      1.81502      5.88964        -0.005166     -0.000397      0.000880
      3.27907     -4.19605      5.90626        -0.011912      0.004358      0.003297
      7.88422     -5.87819      8.01972         0.009572     -0.007989      0.024012
      5.39518      0.12760      7.99629         0.012084     -0.006614      0.018008
     10.51673      0.13288      8.00309         0.016807     -0.005053      0.023885
      6.37146     -0.76674      2.60755         0.006467     -0.005486     -0.007990
     11.49301     -0.76145      2.61435        -0.001676     -0.007524     -0.017995
      1.24991     -0.77202      2.60074         0.022161     -0.005258     -0.035802
      8.47386     -4.01384      3.20854        -0.069564     -0.008445     -0.110058
      5.98483      1.99194      3.18512        -0.005862     -0.001533      0.006007
     11.10638      1.99723      3.19192        -0.004255      0.007456      0.002385
      6.48842     -2.77209      7.23515        -0.002063     -0.012994      0.028474
     11.60997     -2.76680      7.24196         0.002473     -0.009032      0.033471
      1.36687     -2.77737      7.22834         0.001400     -0.013496      0.019196
      4.50172     -4.24566      9.31186        -0.008780      0.015368     -0.000562
      9.62327     -4.24037      9.31867        -0.008045      0.022236     -0.001193
      7.13423      1.76541      9.29524        -0.014411      0.026745     -0.003307
      3.84029      0.17005      3.12460         0.001613      0.002163      0.000359
      8.96184      0.17534      3.13141        -0.002897      0.004592      0.000650
      6.32933     -5.83573      3.14803         0.130907      0.216706     -0.193595
      7.89109     -1.71053      4.87479         0.005942      0.001446      0.000820
     13.01264     -1.70524      4.88159        -0.002952     -0.023256      0.011670
      2.76954     -1.71581      4.86798         0.006746     -0.009832     -0.002168
      8.56305     -1.92770      1.32499        -0.012508     -0.028242     -0.005121
      6.07402      4.07809      1.30156        -0.017940     -0.017787     -0.014972
      3.44150     -1.93298      1.31818        -0.007223     -0.015800     -0.001037
     11.02234     -3.34941      2.02117         0.002154     -0.001168     -0.008156
      8.53330      2.65638      1.99774        -0.000699     -0.002722     -0.006995
      5.90079     -3.35469      2.01437        -0.041823      0.058715     -0.073436
      7.17276     -0.99641      1.08607        -0.002060      0.036340     -0.006433
     12.29431     -0.99113      1.09288         0.005856     -0.005085      0.033030
      2.05121     -1.00170      1.07926         0.015807     -0.010534      0.020178
      6.92030     -6.57875      6.86409         0.001918      0.030180     -0.032347
      4.43126     -0.57296      6.84066        -0.006140      0.017023     -0.005230
      9.55281     -0.56767      6.84746        -0.009583      0.011548     -0.012779
      7.12094     -4.56250      2.26968        -0.176356     -0.185211      0.966825
      4.62850      1.43832      2.26532        -0.014691     -0.000790      0.003171
      9.75005      1.44360      2.27213        -0.011979     -0.003567      0.003077
      7.15081     -3.04862      5.66436        -0.013931      0.009380     -0.031073
     12.27236     -3.04334      5.67117         0.009197      0.030517     -0.008592
      2.02926     -3.05391      5.65755         0.005188      0.022216      0.007142
     10.25463     -3.43038      0.30794         0.008864      0.004145     -0.010552
      7.76559      2.57541      0.28451        -0.006978      0.000704     -0.009395
      5.13308     -3.43567      0.30114        -0.030666      0.013606     -0.029145
      2.42650     -2.14538      8.69972         0.001943      0.001562     -0.006002
      7.54805     -2.14009      8.70653        -0.000602      0.000572     -0.006673
     12.66960     -2.13481      8.71334        -0.022245     -0.021968     -0.067480
      4.70489     -3.87444      7.31819         0.003126     -0.004677     -0.014736
      9.82644     -3.86916      7.32500        -0.005706     -0.008466     -0.011520
      7.33740      2.13663      7.30157         0.002663     -0.012099     -0.010436
      1.99880      0.43267      4.50345        -0.032661      0.020637     -0.015817
      7.12035      0.43796      4.51026         0.002159     -0.000371      0.005645
     12.24190      0.44324      4.51707         0.054622      0.005277     -0.033946
      9.68547     -2.01108      3.39031        -0.011392     -0.021383      0.004417
      7.19643      3.99471      3.36688        -0.018181      0.051390     -0.006367
      4.56392     -2.01636      3.38350        -0.005214     -0.003448      0.014358
 -----------------------------------------------------------------------------------
    total drift:                                0.001327      0.001360     -0.001253
```

## Frequencies at the wave vectors that the supercell holds, in THz

(−0.333, −0.333, 0.000): 2.18 2.74 2.94 3.11 3.25 3.41 3.68 3.82 4.01 4.07 4.26 4.36 4.54 4.72 4.86 4.93 5.17 5.53 5.61 5.75 5.96 5.97 6.07 6.35 6.63 6.80 6.99 7.12 7.24 7.48 7.60 7.90 8.01 8.47 8.68 8.85 9.20 9.49 9.72 10.16 10.42 10.53 10.78 11.17 11.48 11.74 11.97 12.20 12.38 12.68 13.03 13.27 13.74 13.83 13.86 14.56 15.16 16.34 16.39 21.23 21.55 21.94 22.22 22.43 22.76 23.23 23.40 24.04 24.43 25.10 25.33 25.86 26.19 26.59 28.61

Further known sources of error: the phonons' missing dipole–dipole term.
